# A search for the easiest sulfiding for F3-1: K2AgPb3AuO6

Its self-consistent runs, the preliminary ones and those for corrections included. Energies and band edges depend on the cutoff and k-points, and different programs and functionals share no zero
| Program | Functional | Cutoff (eV) | Cell | Å³/atom | k-points | Energy (eV) | Pressure (GPa) | Largest force (eV/Å) |
| --- | --- | --- | --- | --- | --- | --- | --- | --- |
| VASP | r2scan+rvv10 (spin) | 500 | Ag1Au1 | 17.604 | 24 | −68.32530 |  | 0.0000 |
| VASP | r2scan+rvv10 | 600 | Ag1Au1 | 17.096 | 60 | −68.33997 | −0.061 | 0.0000 |
| VASP | r2scan+rvv10 (spin) | 500 | Ag1Au1 | 17.096 | 120 | −68.32110 |  | 0.0000 |
| VASP | r2scan+rvv10 | 500 | Ag1Au1 | 17.096 | 120 | −68.32110 |  | 0.0000 |
| VASP | r2scan+rvv10 | 600 | Ag1Au1 | 17.096 | 275 | −68.34628 | −0.111 | 0.0000 |
| VASP | r2scan+rvv10 (spin) | 500 | Pb2O2 | 21.230 | 15 | −127.69111 |  | 0.1246 |
| VASP | r2scan+rvv10 | 600 | Pb2O2 | 19.862 | 9 | −127.71699 | 0.053 | 0.0000 |
| VASP | r2scan+rvv10 | 600 | Pb2O2 | 19.862 | 39 | −127.71954 | 0.024 | 0.0107 |
| VASP | r2scan+rvv10 (spin) | 500 | K8Pb12O28 | 15.917 | 5 | −955.35296 |  | 0.1597 |
| VASP | r2scan+rvv10 | 600 | K8Pb12O28 | 15.473 | 4 | −955.46582 | 0.044 | 0.0145 |
| VASP | r2scan+rvv10 | 600 | K8Pb12O28 | 15.473 | 12 | −955.48476 | 0.047 | 0.0145 |
| VASP | r2scan+rvv10 (spin) | 500 | K4Pb4O8 | 17.769 | 14 | −323.57803 |  | 0.0906 |
| VASP | r2scan+rvv10 | 600 | K4Pb4O8 | 17.159 | 7 | −323.61507 | 0.102 | 0.0186 |
| VASP | r2scan+rvv10 | 600 | K4Pb4O8 | 17.159 | 42 | −323.62171 | 0.092 | 0.0214 |
| VASP | r2scan+rvv10 | 600 | S1H2 | 650.000 | 1 | −14.82476 | −0.001 | 0.0001 |
| VASP | r2scan+rvv10 | 600 | O1H2 | 650.000 | 1 | −15.06425 | −0.002 | 0.0013 |
| VASP | r2scan+rvv10 | 600 | O1H2 | 650.000 | 1 | −15.06426 | −0.002 | 0.0012 |
| VASP | r2scan+rvv10 (spin) | 500 | Ag3Au1 | 17.578 | 10 | −105.77541 |  | 0.0000 |
| VASP | r2scan+rvv10 | 600 | Ag3Au1 | 17.042 | 10 | −105.95001 | −0.041 | 0.0000 |
| VASP | r2scan+rvv10 (spin) | 500 | Ag3Au1 | 17.042 | 28 | −105.88995 |  | 0.0000 |
| VASP | r2scan+rvv10 | 500 | Ag3Au1 | 17.042 | 28 | −105.88995 |  | 0.0000 |
| VASP | r2scan+rvv10 | 600 | Ag3Au1 | 17.042 | 70 | −105.95686 | −0.148 | 0.0000 |
| VASP | r2scan+rvv10 (spin) | 500 | Pb4Au2 | 26.460 | 9 | −321.52851 |  | 0.0801 |
| VASP | r2scan+rvv10 | 600 | Pb4Au2 | 25.813 | 9 | −321.51322 | 0.031 | 0.0026 |
| VASP | r2scan+rvv10 (spin) | 500 | Pb4Au2 | 25.813 | 27 | −321.57856 |  | 0.0619 |
| VASP | r2scan+rvv10 | 500 | Pb4Au2 | 25.813 | 27 | −321.57855 |  | 0.0569 |
| VASP | r2scan+rvv10 | 600 | Pb4Au2 | 25.813 | 40 | −321.57138 | −0.136 | 0.0571 |
| VASP | r2scan+rvv10 (spin) | 500 | K4Pb4O6 | 21.670 | 4 | −309.67211 |  | 0.0530 |
| VASP | r2scan+rvv10 | 600 | K4Pb4O6 | 20.768 | 4 | −309.71816 | 0.038 | 0.0024 |
| VASP | r2scan+rvv10 | 600 | K4Pb4O6 | 20.768 | 8 | −309.72644 | 0.045 | 0.0052 |
| VASP | r2scan+rvv10 (spin) | 500 | K8S4O16 | 15.361 | 6 | −247.31934 |  | 0.0981 |
| VASP | r2scan+rvv10 | 600 | K8S4O16 | 14.867 | 5 | −247.46121 | 0.055 | 0.0065 |
| VASP | r2scan+rvv10 | 600 | K8S4O16 | 14.867 | 16 | −247.46129 | 0.018 | 0.0074 |
| VASP | r2scan+rvv10 (spin) | 500 | Ag2Au1 | 17.565 | 26 | −87.05433 |  | 0.0421 |
| VASP | r2scan+rvv10 | 600 | Ag2Au1 | 17.037 | 31 | −87.17207 | −0.028 | 0.0010 |
| VASP | r2scan+rvv10 (spin) | 500 | Ag2Au1 | 17.037 | 93 | −87.09819 |  | 0.0163 |
| VASP | r2scan+rvv10 | 500 | Ag2Au1 | 17.037 | 93 | −87.09819 |  | 0.0207 |
| VASP | r2scan+rvv10 | 600 | Ag2Au1 | 17.037 | 408 | −87.14940 | 0.161 | 0.0153 |
| VASP | r2scan+rvv10 (spin) | 500 | Pb2Au2 | 25.521 | 12 | −210.30363 |  | 0.0000 |
| VASP | r2scan+rvv10 | 600 | Pb2Au2 | 25.017 | 15 | −210.27939 | −0.046 | 0.0000 |
| VASP | r2scan+rvv10 (spin) | 500 | Pb2Au2 | 25.017 | 32 | −210.31976 |  | 0.0000 |
| VASP | r2scan+rvv10 | 500 | Pb2Au2 | 25.017 | 32 | −210.31976 |  | 0.0000 |
| VASP | r2scan+rvv10 | 600 | Pb2Au2 | 25.017 | 114 | −210.30923 | −0.040 | 0.0000 |
| VASP | r2scan+rvv10 (spin) | 500 | Pb12Au4 | 27.610 | 6 | −865.30427 |  | 0.0974 |
| VASP | r2scan+rvv10 | 600 | Pb12Au4 | 26.959 | 8 | −865.52118 | 0.006 | 0.0026 |
| VASP | r2scan+rvv10 | 600 | Pb12Au4 | 27.073 | 10 | −865.42991 | −0.013 | 0.0081 |
| VASP | r2scan+rvv10 | 600 | Pb12Au4 | 26.949 | 8 | −865.52065 | 0.020 | 0.0100 |
| VASP | r2scan+rvv10 | 600 | Pb12Au4 | 27.079 | 10 | −865.42968 | −0.025 | 0.0140 |
| VASP | r2scan+rvv10 | 600 | Pb12Au4 | 26.946 | 8 | −865.52058 | 0.027 | 0.0226 |
| VASP | r2scan+rvv10 (spin) | 500 | Ag4Au3 | 17.611 | 16 | −224.06840 |  | 0.0350 |
| VASP | r2scan+rvv10 | 600 | Ag4Au3 | 17.110 | 21 | −223.78952 | 0.027 | 0.0051 |
| VASP | r2scan+rvv10 (spin) | 500 | Ag4Au3 | 17.110 | 47 | −223.76349 |  | 0.0639 |
| VASP | r2scan+rvv10 | 500 | Ag4Au3 | 17.110 | 47 | −223.76349 |  | 0.0588 |
| VASP | r2scan+rvv10 | 600 | Ag4Au3 | 17.110 | 83 | −223.83519 | −0.193 | 0.0642 |
| VASP | r2scan+rvv10 (spin) | 500 | Ag8Au3 | 17.557 | 12 | −298.73790 |  | 0.0885 |
| VASP | r2scan+rvv10 | 600 | Ag8Au3 | 17.052 | 18 | −299.10943 | 0.096 | 0.0056 |
| VASP | r2scan+rvv10 (spin) | 500 | Ag8Au3 | 17.052 | 41 | −298.92271 |  | 0.0461 |
| VASP | r2scan+rvv10 | 500 | Ag8Au3 | 17.052 | 41 | −298.92271 |  | 0.0447 |
| VASP | r2scan+rvv10 | 600 | Ag8Au3 | 17.052 | 82 | −299.03772 | 0.018 | 0.0491 |
